# A search for the first reaction for F1-1: K2Ca2Ge3F18

Its self-consistent runs, the preliminary ones and those for corrections included. Energies and band edges depend on the cutoff and k-points, and different programs and functionals share no zero
| Program | Functional | Cutoff (eV) | Cell | Å³/atom | k-points | Energy (eV) | Pressure (GPa) | Largest force (eV/Å) |
| --- | --- | --- | --- | --- | --- | --- | --- | --- |
| VASP | r2scan+rvv10 (spin) | 500 | Ca1F6Ge1 | 13.878 | 10 | −68.59895 |  | 0.1273 |
| VASP | r2scan+rvv10 | 600 | Ca1F6Ge1 | 13.299 | 6 | −68.59001 | 0.044 | 0.0072 |
| VASP | r2scan+rvv10 | 600 | Ca1F6Ge1 | 13.299 | 40 | −68.59061 | 0.061 | 0.0076 |
| VASP | r2scan+rvv10 (spin) | 500 | K2Ge1F6 | 13.944 | 12 | −73.98475 |  | 0.0758 |
| VASP | r2scan+rvv10 | 600 | K2Ge1F6 | 13.527 | 10 | −73.98352 | 0.031 | 0.0062 |
| VASP | r2scan+rvv10 | 600 | K2Ge1F6 | 13.527 | 27 | −73.98304 | 0.063 | 0.0064 |
| VASP | r2scan+rvv10 (spin) | 500 | F2H2 | 8.729 | 34 | −19.13009 |  | 0.0816 |
| VASP | r2scan+rvv10 | 600 | F2H2 | 8.233 | 24 | −19.13858 | 0.002 | 0.0064 |
| VASP | r2scan+rvv10 | 600 | F2H2 | 8.233 | 111 | −19.13857 | −0.187 | 0.0071 |
| VASP | r2scan+rvv10 (spin) | 500 | Ca2H4F8 | 10.550 | 12 | −99.16898 |  | 0.0761 |
| VASP | r2scan+rvv10 | 600 | Ca2H4F8 | 10.322 | 8 | −99.15616 | 0.039 | 0.0019 |
| VASP | r2scan+rvv10 | 600 | Ca2H4F8 | 10.322 | 37 | −99.15601 | −0.039 | 0.0019 |
| VASP | r2scan+rvv10 (spin) | 500 | K4Ge2F12 | 14.406 | 8 | −147.86744 |  | 0.0738 |
| VASP | r2scan+rvv10 | 600 | K4Ge2F12 | 13.961 | 6 | −147.85639 | −0.001 | 0.0059 |
| VASP | r2scan+rvv10 | 600 | K4Ge2F12 | 13.961 | 18 | −147.85622 | −0.029 | 0.0060 |
| VASP | r2scan+rvv10 (spin) | 500 | K2H8F10 | 12.089 | 6 | −112.07306 |  | 0.2181 |
| VASP | r2scan+rvv10 | 600 | K2H8F10 | 11.884 | 5 | −112.18401 | −0.007 | 0.0113 |
| VASP | r2scan+rvv10 | 600 | K2H8F10 | 11.886 | 5 | −112.18415 | 0.009 | 0.0024 |
| VASP | r2scan+rvv10 | 600 | K2H8F10 | 11.886 | 21 | −112.18412 | −0.089 | 0.0021 |
